# HSE06 under pressure for S1: Zr2Si3Se9O

Its self-consistent runs, the preliminary ones and those for corrections included. Energies and band edges depend on the cutoff and k-points, and different programs and functionals share no zero. A gap that is reported also takes in k-points off these meshes
| Program | Functional | Cutoff (eV) | Cell | Å³/atom | k-points | Energy (eV) | Band edges on its mesh (eV) | Pressure (GPa) | Largest force (eV/Å) |
| --- | --- | --- | --- | --- | --- | --- | --- | --- | --- |
| Our DFT code | r2scan+rvv10 | 500 | Zr6Si9O3Se27 | 25.992 | 16 | −180530.75236 | 6.3323 6.9493 | −0.226 | 0.0008 |
| Our DFT code | r2scan+rvv10 | 500 | Zr6Si9O3Se27 | 26.254 | 16 | −180530.74496 | 6.2095 6.8303 | −0.352 | 0.0018 |
| Our DFT code | r2scan+rvv10 | 500 | Zr6Si9O3Se27 | 26.254 | 16 | −180530.74645 | 6.2114 6.8298 | −0.344 | 0.0015 |
| Our DFT code | r2scan+rvv10 | 500 | Zr6Si9O3Se27 | 26.254 | 16 | −180530.65205 | 6.1343 6.8458 | −0.718 | 0.0013 |
| Our DFT code | r2scan+rvv10 | 500 | Zr6Si9O3Se27 | 25.992 | 16 | −180530.74736 | 6.3317 6.9510 | −0.242 | 0.0018 |
| Our DFT code | r2scan+rvv10 | 500 | Zr6Si9O3Se27 | 25.478 | 16 | −180530.73359 | 6.5903 7.1881 | 0.112 | 0.0010 |
| Our DFT code | r2scan+rvv10 | 500 | Zr6Si9O3Se27 | 26.517 | 16 | −180530.72642 | 6.0808 6.7151 | −0.500 | 0.0015 |
| Our DFT code | r2scan+rvv10 | 500 | Zr6Si9O3Se27 | 25.478 | 16 | −180530.73381 | 6.5904 7.1881 | 0.112 | 0.0010 |
| Our DFT code | r2scan+rvv10 | 500 | Zr6Si9O3Se27 | 26.517 | 16 | −180530.72624 | 6.0806 6.7150 | −0.500 | 0.0015 |
| Our DFT code | hse06 | 500 | Zr6Si9O3Se27 | 25.992 | 3 | −180290.67923 | 6.1265 7.1637 |  |  |
| Our DFT code | r2scan+rvv10 | 500 | Zr6Si9O3Se27 | 25.478 | 14 | −180530.72971 | 6.5922 7.1679 |  |  |
| Our DFT code | r2scan+rvv10 | 500 | Zr6Si9O3Se27 | 25.992 | 14 | −180530.74831 | 6.3339 6.9294 |  |  |
| Our DFT code | r2scan+rvv10 | 500 | Zr6Si9O3Se27 | 26.517 | 14 | −180530.72225 | 6.0820 6.6958 |  |  |
| Our DFT code | hse06 | 500 | Zr6Si9O3Se27 | 25.478 | 3 | −180290.51784 | 6.3918 7.3866 |  |  |
| Our DFT code | hse06 | 500 | Zr6Si9O3Se27 | 25.992 | 3 | −180290.67890 | 6.1335 7.1511 |  |  |
| Our DFT code | hse06 | 500 | Zr6Si9O3Se27 | 26.517 | 3 | −180290.79885 | 5.8818 6.9197 |  |  |
